# A shear to the peak of the stress for S1: Zn3Ag2As2O9

Its self-consistent runs, the preliminary ones and those for corrections included. Energies and band edges depend on the cutoff and k-points, and different programs and functionals share no zero. A gap that is reported also takes in k-points off these meshes
| Program | Functional | Cutoff (eV) | Cell | Å³/atom | k-points | Energy (eV) | Band edges on its mesh (eV) | Pressure (GPa) | Largest force (eV/Å) |
| --- | --- | --- | --- | --- | --- | --- | --- | --- | --- |
| Our DFT code | r2scan+rvv10 | 500 | Ag2Zn3As2O9 | 12.529 | 26 | −40016.07672 | 7.8849 9.2170 | 0.007 | 0.0118 |
| Our DFT code | r2scan+rvv10 | 500 | Ag2Zn3As2O9 | 12.529 | 123 | −40016.07728 | 7.8927 9.2170 | 0.008 | 0.0116 |
| Our DFT code | r2scan+rvv10 | 500 | Ag2Zn3As2O9 | 12.529 | 50 | −40016.07427 | 7.8998 9.2181 | 0.051 | 0.0022 |
| Our DFT code | r2scan+rvv10 | 500 | Ag2Zn3As2O9 | 12.654 | 50 | −40016.06579 | 7.7480 9.0377 | −0.959 | 0.0016 |
| Our DFT code | r2scan+rvv10 | 500 | Ag2Zn3As2O9 | 12.654 | 50 | −40016.06745 | 7.7643 9.0582 | −0.800 | 0.0022 |
| Our DFT code | r2scan+rvv10 | 500 | Ag2Zn3As2O9 | 12.654 | 50 | −40016.06467 | 7.7537 9.0432 | −1.080 | 0.0014 |
| Our DFT code | r2scan+rvv10 | 500 | Ag2Zn3As2O9 | 12.529 | 50 | −40016.07098 | 7.8998 9.2213 | 0.109 | 0.0007 |
| Our DFT code | r2scan+rvv10 | 500 | Ag2Zn3As2O9 | 12.529 | 50 | −40016.07234 | 7.8838 9.2097 | −0.175 | 0.0007 |
| Our DFT code | r2scan+rvv10 | 500 | Ag2Zn3As2O9 | 12.538 | 50 | −40016.07458 | 7.8935 9.2081 | −0.004 | 0.0010 |
| Our DFT code | r2scan+rvv10 | 500 | Ag2Zn3As2O9 | 12.536 | 50 | −40016.07458 | 7.8951 9.2097 | 0.003 | 0.0011 |
| Our DFT code | r2scan+rvv10 | 500 | Ag2Zn3As2O9 | 12.537 | 50 | −40016.07458 | 7.8944 9.2091 | −0.001 | 0.0005 |
| Our DFT code | r2scan+rvv10 | 500 | Ag2Zn3As2O9 | 12.560 | 50 | −40016.03531 | 7.8751 9.1813 | −0.116 | 0.0021 |
| Our DFT code | r2scan+rvv10 | 500 | Ag2Zn3As2O9 | 12.547 | 50 | −40016.03536 | 7.8902 9.2011 | 0.008 | 0.0008 |
| Our DFT code | r2scan+rvv10 | 500 | Ag2Zn3As2O9 | 12.548 | 50 | −40016.03536 | 7.8895 9.2001 | 0.009 | 0.0015 |
| Our DFT code | r2scan+rvv10 | 500 | Ag2Zn3As2O9 | 12.563 | 50 | −40015.91253 | 7.8555 9.1769 | −0.140 | 0.0012 |
| Our DFT code | r2scan+rvv10 | 500 | Ag2Zn3As2O9 | 12.560 | 50 | −40015.91257 | 7.8590 9.1863 | −0.019 | 0.0016 |
| Our DFT code | r2scan+rvv10 | 500 | Ag2Zn3As2O9 | 12.558 | 50 | −40015.91258 | 7.8613 9.1885 | −0.003 | 0.0004 |
| Our DFT code | r2scan+rvv10 | 500 | Ag2Zn3As2O9 | 12.567 | 50 | −40015.71537 | 7.8251 9.1561 | −0.067 | 0.0008 |
| Our DFT code | r2scan+rvv10 | 500 | Ag2Zn3As2O9 | 12.556 | 50 | −40015.72110 | 7.8326 9.1681 | 0.033 | 0.0019 |
| Our DFT code | r2scan+rvv10 | 500 | Ag2Zn3As2O9 | 12.557 | 50 | −40015.72065 | 7.8307 9.1654 | 0.001 | 0.0019 |
| Our DFT code | r2scan+rvv10 | 500 | Ag2Zn3As2O9 | 12.556 | 50 | −40015.45131 | 7.8936 9.1255 | 0.124 | 0.0122 |
| Our DFT code | r2scan+rvv10 | 500 | Ag2Zn3As2O9 | 12.581 | 50 | −40015.45746 | 7.8734 9.1000 | 0.028 | 0.0099 |
| Our DFT code | r2scan+rvv10 | 500 | Ag2Zn3As2O9 | 12.591 | 50 | −40015.45739 | 7.8736 9.0933 | 0.036 | 0.0052 |
| Our DFT code | r2scan+rvv10 | 500 | Ag2Zn3As2O9 | 12.606 | 50 | −40015.45680 | 7.8623 9.0794 | 0.015 | 0.0047 |
| Our DFT code | r2scan+rvv10 | 500 | Ag2Zn3As2O9 | 12.654 | 50 | −40015.12676 | 7.8685 8.9786 | 0.279 | 0.0046 |
| Our DFT code | r2scan+rvv10 | 500 | Ag2Zn3As2O9 | 12.836 | 50 | −40015.22621 | 7.6722 8.8408 | 0.633 | 0.0104 |
| Our DFT code | r2scan+rvv10 | 500 | Ag2Zn3As2O9 | 13.004 | 50 | −40015.33768 | 7.4591 8.6612 | 0.127 | 0.0099 |
| Our DFT code | r2scan+rvv10 | 500 | Ag2Zn3As2O9 | 13.091 | 50 | −40015.42827 | 7.3192 8.5765 | −0.076 | 0.0082 |
| Our DFT code | r2scan+rvv10 | 500 | Ag2Zn3As2O9 | 13.141 | 50 | −40015.48941 | 7.2723 8.5270 | −0.207 | 0.0068 |
| Our DFT code | r2scan+rvv10 | 500 | Ag2Zn3As2O9 | 13.167 | 50 | −40015.53901 | 7.2677 8.4739 | −0.792 | 0.0118 |
| Our DFT code | r2scan+rvv10 | 500 | Ag2Zn3As2O9 | 13.117 | 50 | −40015.61674 | 7.3467 8.4878 | −1.780 | 0.0043 |
| Our DFT code | r2scan+rvv10 | 500 | Ag2Zn3As2O9 | 12.944 | 50 | −40015.64278 | 7.5253 8.6690 | −1.643 | 0.0120 |
| Our DFT code | r2scan+rvv10 | 500 | Ag2Zn3As2O9 | 12.885 | 50 | −40015.67359 | 7.6109 8.7552 | −1.100 | 0.0086 |
| Our DFT code | r2scan+rvv10 | 500 | Ag2Zn3As2O9 | 12.698 | 50 | −40015.69188 | 7.8359 8.9966 | 0.022 | 0.0047 |
| Our DFT code | r2scan+rvv10 | 500 | Ag2Zn3As2O9 | 12.691 | 50 | −40015.69440 | 7.8494 9.0078 | 0.065 | 0.0035 |
| Our DFT code | r2scan+rvv10 | 500 | Ag2Zn3As2O9 | 12.702 | 50 | −40015.69518 | 7.8354 8.9931 | −0.016 | 0.0092 |
| Our DFT code | r2scan+rvv10 | 500 | Ag2Zn3As2O9 | 12.699 | 50 | −40015.69504 | 7.8389 8.9965 | 0.007 | 0.0038 |
| Our DFT code | r2scan+rvv10 | 500 | Ag2Zn3As2O9 | 12.582 | 50 | −40015.59779 | 7.8429 9.1243 | −0.014 | 0.0081 |
| Our DFT code | r2scan+rvv10 | 500 | Ag2Zn3As2O9 | 12.576 | 50 | −40015.59801 | 7.8488 9.1275 | −0.032 | 0.0065 |
| Our DFT code | r2scan+rvv10 | 500 | Ag2Zn3As2O9 | 12.570 | 50 | −40015.59808 | 7.8549 9.1348 | 0.021 | 0.0087 |
| Our DFT code | r2scan+rvv10 | 500 | Ag2Zn3As2O9 | 12.631 | 50 | −40015.29902 | 7.8690 9.0304 | 0.100 | 0.0062 |
| Our DFT code | r2scan+rvv10 | 500 | Ag2Zn3As2O9 | 12.735 | 50 | −40015.31045 | 7.8051 8.9612 | 0.456 | 0.0118 |
| Our DFT code | r2scan+rvv10 | 500 | Ag2Zn3As2O9 | 12.920 | 50 | −40015.39953 | 7.6288 8.7988 | 0.540 | 0.0099 |
| Our DFT code | r2scan+rvv10 | 500 | Ag2Zn3As2O9 | 13.094 | 50 | −40015.48134 | 7.4049 8.6061 | 0.034 | 0.0066 |
| Our DFT code | r2scan+rvv10 | 500 | Ag2Zn3As2O9 | 13.169 | 50 | −40015.55016 | 7.2628 8.5271 | −0.131 | 0.0092 |
| Our DFT code | r2scan+rvv10 | 500 | Ag2Zn3As2O9 | 13.197 | 50 | −40015.59076 | 7.2282 8.4943 | −0.224 | 0.0063 |
| Our DFT code | r2scan+rvv10 | 500 | Ag2Zn3As2O9 | 13.183 | 50 | −40015.60445 | 7.2462 8.5037 | −0.235 | 0.0078 |
| Our DFT code | r2scan+rvv10 | 500 | Ag2Zn3As2O9 | 13.141 | 50 | −40015.61872 | 7.2619 8.5269 | −0.512 | 0.0039 |
| Our DFT code | r2scan+rvv10 | 500 | Ag2Zn3As2O9 | 13.034 | 50 | −40015.69198 | 7.4154 8.6015 | −1.402 | 0.0059 |
| Our DFT code | r2scan+rvv10 | 500 | Ag2Zn3As2O9 | 12.871 | 50 | −40015.69183 | 7.6091 8.7661 | −1.345 | 0.0025 |
| Our DFT code | r2scan+rvv10 | 500 | Ag2Zn3As2O9 | 12.926 | 50 | −40015.71871 | 7.5562 8.7204 | −1.223 | 0.0092 |
| Our DFT code | r2scan+rvv10 | 500 | Ag2Zn3As2O9 | 12.869 | 50 | −40015.72858 | 7.6294 8.7905 | −0.947 | 0.0131 |
| Our DFT code | r2scan+rvv10 | 500 | Ag2Zn3As2O9 | 12.657 | 50 | −40015.73987 | 7.8953 9.0596 | 0.221 | 0.0089 |
| Our DFT code | r2scan+rvv10 | 500 | Ag2Zn3As2O9 | 12.588 | 50 | −40015.52963 | 7.8553 9.1069 | −0.002 | 0.0032 |
| Our DFT code | r2scan+rvv10 | 500 | Ag2Zn3As2O9 | 12.624 | 50 | −40015.38007 | 7.8642 9.0512 | 0.053 | 0.0033 |
| Our DFT code | r2scan+rvv10 | 500 | Ag2Zn3As2O9 | 12.674 | 50 | −40015.37843 | 7.8287 9.0103 | 0.084 | 0.0133 |
| Our DFT code | r2scan+rvv10 | 500 | Ag2Zn3As2O9 | 12.868 | 50 | −40015.43010 | 7.6869 8.8674 | 0.582 | 0.0024 |
| Our DFT code | r2scan+rvv10 | 500 | Ag2Zn3As2O9 | 13.051 | 50 | −40015.50958 | 7.4876 8.6758 | 0.240 | 0.0101 |
| Our DFT code | r2scan+rvv10 | 500 | Ag2Zn3As2O9 | 13.174 | 50 | −40015.57387 | 7.3045 8.5376 | −0.099 | 0.0076 |
| Our DFT code | r2scan+rvv10 | 500 | Ag2Zn3As2O9 | 13.229 | 50 | −40015.61750 | 7.1884 8.4753 | −0.212 | 0.0039 |
| Our DFT code | r2scan+rvv10 | 500 | Ag2Zn3As2O9 | 13.230 | 50 | −40015.63548 | 7.2071 8.4716 | −0.209 | 0.0096 |
| Our DFT code | r2scan+rvv10 | 500 | Ag2Zn3As2O9 | 13.200 | 50 | −40015.63929 | 7.2413 8.5048 | −0.097 | 0.0043 |
| Our DFT code | r2scan+rvv10 | 500 | Ag2Zn3As2O9 | 13.176 | 50 | −40015.64040 | 7.2599 8.5273 | −0.068 | 0.0115 |
| Our DFT code | r2scan+rvv10 | 500 | Ag2Zn3As2O9 | 13.155 | 50 | −40015.64136 | 7.2784 8.5473 | −0.027 | 0.0065 |
| Our DFT code | r2scan+rvv10 | 500 | Ag2Zn3As2O9 | 13.019 | 50 | −40015.70198 | 7.4328 8.6352 | −1.081 | 0.0072 |
| Our DFT code | r2scan+rvv10 | 500 | Ag2Zn3As2O9 | 12.865 | 50 | −40015.74277 | 7.6598 8.7909 | −1.167 | 0.0081 |
| Our DFT code | r2scan+rvv10 | 500 | Ag2Zn3As2O9 | 12.711 | 50 | −40015.75573 | 7.8193 8.9932 | −0.114 | 0.0048 |
